# Thermoelectric transport: Cs8Na8LiGaCuAgCl20, polymorph S227

The nominal charges in Cs8Na8LiGaCuAgCl20 are Cs +1, Na +1, Li +1, Ga +1, Cu +1, Ag +1 and Cl -1.

Seebeck coefficient from the bands alone at 300 K, by net doping, for S227 with a gap of 6.33 eV, in μV/K (VASP, r²SCAN without spin–orbit coupling; BoltzTraP2; ± is the largest change with a tenth of the k-points left out)
| State | Carriers | 10¹⁸ per cm³ | 10¹⁹ | 10²⁰ | 10¹⁹, with the rate following the density of states |
| --- | --- | --- | --- | --- | --- |
| S227 | electrons | −484 | −289 ± 1 | −117 | −228 |

Flat bands
The holes of S227 have a mass over 30, so a band's Seebeck coefficient doesn't apply to them.

No power factor or zT
Neither is given for holes and electrons, since their scattering wasn't calculated.
